# Charges and bonding: MgHg2B12O21, polymorph S8

Calculated with VASP (r²SCAN+rVV10, r²SCAN and HSE06).

The nominal charges in MgHg2B12O21 are Mg +2, Hg +2, B +3 and O -2.

Charges and bonding of MgHg2B12O21 in polymorph S8
Structure: S8 (P1), 36 atoms
Method: Bader basins of the density in r²SCAN with rVV10, by critic2

Bader charges (e) and basin volumes (Å³), as each element's mean (± is the change with lighter settings and to HSE06, and at least 0.01)
Mg: +1.71 ± 0.01, nominal charge +2, volume 5.5
Hg: +1.19 ± 0.05, nominal charge +2, volume 20.2, sites from +1.18 to +1.20
B: +2.41 ± 0.02, nominal charge +3, volume 1.5, sites from +2.39 to +2.44
O: -1.57 ± 0.01, nominal charge -2, volume 15.4, sites from -1.63 to -1.25
Nominal charges are assumed with the formula, for every polymorph alike, and need not be this structure's oxidation states

Hirshfeld charges (e), as each element's mean
Mg +0.36, Hg +0.66, B +0.25, O -0.22

Least density on the line between neighbours (e/Å³), as a mean, with their mean distance and the ELF there
B–O: 1.32 at 1.40 Å, ELF 0.74
Hg–O: 0.45 at 2.31 Å, ELF 0.15
Mg–O: 0.28 at 2.07 Å, ELF 0.61
Only the outer shell of Mg and B counts in this ELF, which raises it beside those elements even where a bond is ionic. A high value there doesn't show covalent bonding.

Range of the smooth density's electrostatic energy at the nuclei, among each element's sites (eV; not core levels: no exchange, correlation or one-centre terms)
Mg 0.00, Hg 0.39, B 0.98, O 1.86

Wall time and hardware
Rough PBE steps, only to start the orbitals (for the charges), in VASP at 600 eV, 36 atoms of S8 (P1), 8 k-points, 136 bands: 93 s on 16 CPU cores (Intel(R) Xeon(R) Processor @ 2.80GHz)
r²SCAN+rVV10, self-consistent (for the charges), in VASP at 600 eV, 36 atoms of S8 (P1), 8 k-points, 136 bands: 139 s on 16 CPU cores (Intel(R) Xeon(R) Processor @ 2.80GHz)
r²SCAN+rVV10, ELF of converged orbitals (for the charges), in VASP at 600 eV, 36 atoms of S8 (P1), 8 k-points, 136 bands: 7 s on 16 CPU cores (Intel(R) Xeon(R) Processor @ 2.80GHz)
Rough PBE steps, only to start the orbitals (for the charges' error bars), in VASP at 500 eV, 36 atoms of S8 (P1), 8 k-points, 135 bands: 37 s on 16 CPU cores (Intel(R) Xeon(R) Processor)
r²SCAN, self-consistent (for the charges' error bars), in VASP at 500 eV, 36 atoms of S8 (P1), 8 k-points, 135 bands: 63 s on 16 CPU cores (Intel(R) Xeon(R) Processor)
HSE06, self-consistent from converged r²SCAN orbitals (for the charges' error bars), in VASP at 500 eV, 36 atoms of S8 (P1), 8 k-points, 110 bands: 1635 s on 16 CPU cores (Intel(R) Xeon(R) Processor)
Bader basins in critic2, 36 atoms of S8 (P1), grid 96×144×150: 7.0 s with 16 CPU threads (Intel(R) Xeon(R) Processor @ 2.80GHz)
Hirshfeld charges in critic2, 36 atoms of S8 (P1), grid 96×144×150: 19.0 s with 16 CPU threads (Intel(R) Xeon(R) Processor @ 2.80GHz)
